# A search for the first reaction for S1: Tb2H5Cl

Its self-consistent runs, the preliminary ones and those for corrections included. Energies and band edges depend on the cutoff and k-points, and different programs and functionals share no zero
| Program | Functional | Cutoff (eV) | Cell | Å³/atom | k-points | Energy (eV) | Pressure (GPa) | Largest force (eV/Å) |
| --- | --- | --- | --- | --- | --- | --- | --- | --- |
| VASP | r2scan+rvv10 (spin, 4f in the core) | 500 | Tb6H18 | 9.695 | 7 | −265.04803 |  | 0.0248 |
| VASP | r2scan+rvv10 (4f in the core) | 600 | Tb6H18 | 9.596 | 12 | −265.12017 | −0.007 | 0.0035 |
| VASP | r2scan+rvv10 (4f in the core) | 600 | Tb6H18 | 9.596 | 31 | −265.12179 | −0.072 | 0.0172 |
| VASP | r2scan+rvv10 (spin, 4f in the core) | 500 | Tb2H4Cl2 | 15.242 | 8 | −98.62972 |  | 0.0739 |
| VASP | r2scan+rvv10 (4f in the core) | 600 | Tb2H4Cl2 | 14.516 | 8 | −98.67443 | 0.028 | 0.0052 |
| VASP | r2scan+rvv10 (4f in the core) | 600 | Tb2H4Cl2 | 14.516 | 21 | −98.67525 | −0.011 | 0.0063 |
| VASP | r2scan+rvv10 (spin) | 500 | Mo2H2 | 8.657 | 24 | −60.12346 |  | 0.0000 |
| VASP | r2scan+rvv10 | 600 | Mo2H2 | 8.658 | 30 | −60.15521 | 0.023 | 0.0000 |
| VASP | r2scan+rvv10 (spin) | 500 | Mo2H2 | 8.658 | 64 | −60.14095 |  | 0.0000 |
| VASP | r2scan+rvv10 | 500 | Mo2H2 | 8.658 | 64 | −60.14095 |  | 0.0000 |
| VASP | r2scan+rvv10 | 600 | Mo2H2 | 8.658 | 222 | −60.15586 | 0.173 | 0.0000 |
| VASP | r2scan+rvv10 (spin, 4f in the core) | 500 | Tb1H2 | 11.857 | 10 | −40.22032 |  | 0.0000 |
| VASP | r2scan+rvv10 (spin, 4f in the core) | 600 | Tb1H2 | 11.773 | 16 | −40.27042 | −0.031 | 0.0000 |
| VASP | r2scan+rvv10 (spin, 4f in the core) | 600 | Tb1H2 | 11.772 | 16 | −40.27042 | −0.029 | 0.0000 |
| VASP | r2scan+rvv10 (spin, 4f in the core) | 500 | Tb1H2 | 11.773 | 35 | −40.25922 |  | 0.0000 |
| VASP | r2scan+rvv10 (4f in the core) | 500 | Tb1H2 | 11.773 | 35 | −40.25894 |  | 0.0000 |
| VASP | r2scan+rvv10 (4f in the core) | 600 | Tb1H2 | 11.773 | 120 | −40.26858 | −0.001 | 0.0000 |
| VASP | r2scan+rvv10 (spin, 4f in the core) | 500 | Tb4H9 | 10.887 | 8 | −164.95807 |  | 0.0857 |
| VASP | r2scan+rvv10 (4f in the core) | 600 | Tb4H9 | 10.774 | 12 | −164.93853 | −0.083 | 0.0246 |
| VASP | r2scan+rvv10 (spin, 4f in the core) | 500 | Tb4H9 | 10.774 | 27 | −164.93911 |  | 0.0579 |
| VASP | r2scan+rvv10 (4f in the core) | 500 | Tb4H9 | 10.774 | 27 | −164.93912 |  | 0.0579 |
| VASP | r2scan+rvv10 (4f in the core) | 600 | Tb4H9 | 10.774 | 48 | −164.97578 | −0.131 | 0.0621 |
